# A comparison of methods: K2Na5Li19Cu4Ag2Cl32

The nominal charges in K2Na5Li19Cu4Ag2Cl32 are K +1, Na +1, Li +1, Cu +1, Ag +1 and Cl -1.

VASP's OUTCAR for polymorph F2, relaxed in r2SCAN+D3(BJ)
  FREE ENERGIE OF THE ION-ELECTRON SYSTEM (eV)
  ---------------------------------------------------
  free  energy   TOTEN  =      -509.29962780 eV
  energy  without entropy=     -509.29962780  energy(sigma->0) =     -509.29962780
 Edisp (eV)   -7.28800
  in kB      -1.32944    -1.24304    -1.30735    -0.03153    -0.03080     0.00548
  external pressure =       -1.29 kB  Pullay stress =        0.00 kB
 VOLUME and BASIS-vectors are now :
 -----------------------------------------------------------------------------
  energy-cutoff  :      600.00
  volume of cell :     1186.40
      direct lattice vectors                 reciprocal lattice vectors
     9.735941021  0.000527927  0.002082660     0.102716196 -0.028343183 -0.011457831
     2.752682565  9.976469838 -0.001730142     0.000002375  0.100228870 -0.036509603
     2.590161099  4.449132971 12.214258318    -0.000017514  0.000019030  0.081868311
  length of vectors
     9.735941258 10.349261555 13.254879289     0.107169188  0.106671352  0.081868315

VASP's OUTCAR for polymorph F2, relaxed in r2SCAN+D4
  FREE ENERGIE OF THE ION-ELECTRON SYSTEM (eV)
  ---------------------------------------------------
  free  energy   TOTEN  =      -505.73688617 eV
  energy  without entropy=     -505.73688617  energy(sigma->0) =     -505.73688617
  Edisp (eV):   -3.63058
  in kB      -1.11900    -1.08293    -1.15865    -0.06310    -0.03807     0.00440
  external pressure =       -1.12 kB  Pullay stress =        0.00 kB
 VOLUME and BASIS-vectors are now :
 -----------------------------------------------------------------------------
  energy-cutoff  :      600.00
  volume of cell :     1207.47
      direct lattice vectors                 reciprocal lattice vectors
     9.802111355 -0.004764001  0.003842679     0.102009620 -0.028170080 -0.011412265
     2.765964404 10.018163403 -0.005037096     0.000062701  0.099783165 -0.036235086
     2.607531645  4.462346547 12.292797052    -0.000031862  0.000049693  0.081337171
  length of vectors
     9.802113266 10.392987175 13.335089701     0.106441325  0.106158680  0.081337192

VASP's OUTCAR for polymorph F1, relaxed in r2SCAN+D3(BJ)
  FREE ENERGIE OF THE ION-ELECTRON SYSTEM (eV)
  ---------------------------------------------------
  free  energy   TOTEN  =      -508.72979368 eV
  energy  without entropy=     -508.72979368  energy(sigma->0) =     -508.72979368
 Edisp (eV)   -6.26025
  in kB      -1.75114    -1.89190    -1.86167    -0.00566    -0.04004    -0.06286
  external pressure =       -1.83 kB  Pullay stress =        0.00 kB
 VOLUME and BASIS-vectors are now :
 -----------------------------------------------------------------------------
  energy-cutoff  :      600.00
  volume of cell :     1383.66
      direct lattice vectors                 reciprocal lattice vectors
     9.432877754 -0.004686836 -0.011072884     0.105968048 -0.009601708 -0.033537679
     1.095693051 12.132891852 -0.011569887     0.000005324  0.082391170 -0.030338416
     4.226393172  4.448075773 12.080547056     0.000097134  0.000070108  0.082717912
  length of vectors
     9.432885417 12.182271620 13.549442590     0.111562520  0.087799342  0.082717999

VASP's OUTCAR for polymorph F1, relaxed in r2SCAN+D4
  FREE ENERGIE OF THE ION-ELECTRON SYSTEM (eV)
  ---------------------------------------------------
  free  energy   TOTEN  =      -505.71765989 eV
  energy  without entropy=     -505.71765989  energy(sigma->0) =     -505.71765989
  Edisp (eV):   -3.17812
  in kB      -1.69492    -1.79283    -1.77269    -0.00716    -0.03219    -0.05949
  external pressure =       -1.75 kB  Pullay stress =        0.00 kB
 VOLUME and BASIS-vectors are now :
 -----------------------------------------------------------------------------
  energy-cutoff  :      600.00
  volume of cell :     1405.20
      direct lattice vectors                 reciprocal lattice vectors
     9.472707532 -0.008300166 -0.006715214     0.105534425 -0.009511242 -0.033404152
     1.095686323 12.202295848 -0.012763600     0.000050395  0.081915717 -0.030161081
     4.248186688  4.470425105 12.148509184     0.000058388  0.000080806  0.082264474
  length of vectors
     9.472713548 12.251396467 13.624172127     0.111102727  0.087291913  0.082264535

VASP's OUTCAR for polymorph S334, relaxed in r2SCAN+D3(BJ)
  FREE ENERGIE OF THE ION-ELECTRON SYSTEM (eV)
  ---------------------------------------------------
  free  energy   TOTEN  =      -508.45636807 eV
  energy  without entropy=     -508.45636807  energy(sigma->0) =     -508.45636807
 Edisp (eV)   -6.25814
  in kB      -1.85724    -1.85069    -1.85829     0.00584     0.01394    -0.00893
  external pressure =       -1.86 kB  Pullay stress =        0.00 kB
 VOLUME and BASIS-vectors are now :
 -----------------------------------------------------------------------------
  energy-cutoff  :      600.00
  volume of cell :     1387.07
      direct lattice vectors                 reciprocal lattice vectors
    12.145667089 -0.002489075  0.002683281     0.082333286 -0.046728959 -0.040620936
     6.003197664 10.576575485  0.000754124     0.000021893  0.094536949 -0.011400116
     6.065517887  1.300684316 10.797742177    -0.000020462  0.000005010  0.092622844
  length of vectors
    12.145667641 12.161510258 12.452852004     0.103016630  0.095221834  0.092622847

VASP's OUTCAR for polymorph S334, relaxed in r2SCAN+D4
  FREE ENERGIE OF THE ION-ELECTRON SYSTEM (eV)
  ---------------------------------------------------
  free  energy   TOTEN  =      -505.45598875 eV
  energy  without entropy=     -505.45598875  energy(sigma->0) =     -505.45598875
  Edisp (eV):   -3.18628
  in kB      -1.93244    -1.94227    -1.96381    -0.01103     0.01866    -0.00245
  external pressure =       -1.95 kB  Pullay stress =        0.00 kB
 VOLUME and BASIS-vectors are now :
 -----------------------------------------------------------------------------
  energy-cutoff  :      600.00
  volume of cell :     1408.60
      direct lattice vectors                 reciprocal lattice vectors
    12.224696069  0.001828601  0.001237007     0.081812665 -0.046466401 -0.040415548
     6.046036904 10.635211795  0.011440580    -0.000012908  0.094046943 -0.011460379
     6.104146462  1.321445023 10.837257387    -0.000009325 -0.000093979  0.092290980
  length of vectors
    12.224696269 12.233659430 12.508116111     0.102400464  0.094742640  0.092291029

VASP's OUTCAR for polymorph S334, relaxed in r2SCAN+rVV10
  FREE ENERGIE OF THE ION-ELECTRON SYSTEM (eV)
  ---------------------------------------------------
  free  energy   TOTEN  =      -488.50214567 eV
  energy  without entropy=     -488.50214567  energy(sigma->0) =     -488.50214567
  in kB      -1.56449    -1.44673    -1.60096     0.01593    -0.02021     0.00464
  external pressure =       -1.54 kB  Pullay stress =        0.00 kB
 VOLUME and BASIS-vectors are now :
 -----------------------------------------------------------------------------
  energy-cutoff  :      600.00
  volume of cell :     1393.43
      direct lattice vectors                 reciprocal lattice vectors
    12.179462055 -0.038755825 -0.004672820     0.081952034 -0.046830797 -0.011415343
     6.029665579 10.551885147 -0.000861397     0.000285500  0.094603347 -0.040488547
     4.146918499  4.619040921 10.821842389     0.000035409 -0.000012691  0.092397555
  length of vectors
    12.179524613 12.153153825 12.475766299     0.095076651  0.102903825  0.092397563

VASP's OUTCAR for polymorph S587, relaxed in r2SCAN+D3(BJ)
  FREE ENERGIE OF THE ION-ELECTRON SYSTEM (eV)
  ---------------------------------------------------
  free  energy   TOTEN  =      -508.44010491 eV
  energy  without entropy=     -508.44010491  energy(sigma->0) =     -508.44010491
 Edisp (eV)   -6.27438
  in kB      -1.90437    -1.90380    -1.87725     0.00485     0.01449    -0.02684
  external pressure =       -1.90 kB  Pullay stress =        0.00 kB
 VOLUME and BASIS-vectors are now :
 -----------------------------------------------------------------------------
  energy-cutoff  :      600.00
  volume of cell :     1384.52
      direct lattice vectors                 reciprocal lattice vectors
    12.126445858 -0.002625415 -0.007982817     0.082446044 -0.046258957 -0.012659401
     5.946778459 10.598833234 -0.000206411    -0.000005737  0.094352453 -0.039746180
     4.199330848  4.537050379 10.769783093     0.000061111 -0.000032480  0.092842236
  length of vectors
    12.126448770 12.153165843 12.418028570     0.095380825  0.102382343  0.092842261

VASP's OUTCAR for polymorph S587, relaxed in r2SCAN+D4
  FREE ENERGIE OF THE ION-ELECTRON SYSTEM (eV)
  ---------------------------------------------------
  free  energy   TOTEN  =      -505.43478477 eV
  energy  without entropy=     -505.43478477  energy(sigma->0) =     -505.43478477
  Edisp (eV):   -3.19954
  in kB      -1.82278    -1.85458    -1.84875     0.00425     0.00158    -0.01508
  external pressure =       -1.84 kB  Pullay stress =        0.00 kB
 VOLUME and BASIS-vectors are now :
 -----------------------------------------------------------------------------
  energy-cutoff  :      600.00
  volume of cell :     1405.29
      direct lattice vectors                 reciprocal lattice vectors
    12.199170059 -0.000509466 -0.001822488     0.081968975 -0.046035327 -0.012664024
     5.984305777 10.655282727  0.000630853    -0.000001993  0.093853624 -0.039580031
     4.230827929  4.559266129 10.810886412     0.000013818 -0.000013237  0.092499528
  length of vectors
    12.199170205 12.220759634 12.472452751     0.094860643  0.101858144  0.092499530

VASP's OUTCAR for polymorph S587, relaxed in r2SCAN+rVV10
  FREE ENERGIE OF THE ION-ELECTRON SYSTEM (eV)
  ---------------------------------------------------
  free  energy   TOTEN  =      -488.49003551 eV
  energy  without entropy=     -488.49003551  energy(sigma->0) =     -488.49003551
  in kB      -1.71145    -1.80115    -1.77414     0.06927     0.04428    -0.04089
  external pressure =       -1.76 kB  Pullay stress =        0.00 kB
 VOLUME and BASIS-vectors are now :
 -----------------------------------------------------------------------------
  energy-cutoff  :      600.00
  volume of cell :     1390.24
      direct lattice vectors                 reciprocal lattice vectors
    12.171222549 -0.057475694  0.032482472     0.082082339 -0.046509093 -0.052814726
     5.991799609 10.560091279  0.012887645     0.000412152  0.094446816  0.012683723
     6.114665986 -1.477656836 10.804383689    -0.000247265  0.000027168  0.092698678
  length of vectors
    12.171401600 12.141554945 12.502292460     0.108120309  0.095295581  0.092699012

VASP's OUTCAR for polymorph S1309, relaxed in r2SCAN+D3(BJ)
  FREE ENERGIE OF THE ION-ELECTRON SYSTEM (eV)
  ---------------------------------------------------
  free  energy   TOTEN  =      -508.31143046 eV
  energy  without entropy=     -508.31143046  energy(sigma->0) =     -508.31143046
 Edisp (eV)   -6.26863
  in kB      -1.90905    -1.94989    -1.93843    -0.00066     0.00996    -0.00724
  external pressure =       -1.93 kB  Pullay stress =        0.00 kB
 VOLUME and BASIS-vectors are now :
 -----------------------------------------------------------------------------
  energy-cutoff  :      600.00
  volume of cell :     1381.71
      direct lattice vectors                 reciprocal lattice vectors
     9.382335833 -0.001645532  0.003283121     0.106593567 -0.010778622 -0.034839598
     1.235206552 12.215990108 -0.000185599     0.000024820  0.081856958 -0.029900951
     4.385763552  4.402661547 12.056383438    -0.000029027  0.000004195  0.082952640
  length of vectors
     9.382336552 12.278279585 13.563728552     0.112659509  0.087147169  0.082952645

VASP's OUTCAR for polymorph S1309, relaxed in r2SCAN+D4
  FREE ENERGIE OF THE ION-ELECTRON SYSTEM (eV)
  ---------------------------------------------------
  free  energy   TOTEN  =      -505.33129082 eV
  energy  without entropy=     -505.33129082  energy(sigma->0) =     -505.33129082
  Edisp (eV):   -3.22314
  in kB      -1.30266    -1.33480    -1.35256     0.01218     0.03755     0.00709
  external pressure =       -1.33 kB  Pullay stress =        0.00 kB
 VOLUME and BASIS-vectors are now :
 -----------------------------------------------------------------------------
  energy-cutoff  :      600.00
  volume of cell :     1401.19
      direct lattice vectors                 reciprocal lattice vectors
     9.422253483 -0.017854977 -0.009929540     0.106075403 -0.010550701 -0.034471335
     1.219368032 12.256801828  0.000786192     0.000123253  0.081576997 -0.029732499
     4.379807057  4.413255518 12.126796231     0.000086848 -0.000013928  0.082435713
  length of vectors
     9.422275632 12.317306933 13.627865605     0.112033840  0.086826512  0.082435760

VASP's OUTCAR for polymorph S1309, relaxed in r2SCAN+rVV10
  FREE ENERGIE OF THE ION-ELECTRON SYSTEM (eV)
  ---------------------------------------------------
  free  energy   TOTEN  =      -488.36826868 eV
  energy  without entropy=     -488.36826868  energy(sigma->0) =     -488.36826868
  in kB      -1.51265    -1.62063    -1.57262     0.02964    -0.01126     0.01342
  external pressure =       -1.57 kB  Pullay stress =        0.00 kB
 VOLUME and BASIS-vectors are now :
 -----------------------------------------------------------------------------
  energy-cutoff  :      600.00
  volume of cell :     1388.40
      direct lattice vectors                 reciprocal lattice vectors
     9.394658148  0.027926788  0.004625458     0.106491713 -0.010488735 -0.034661739
     1.202619636 12.234476945 -0.007361327    -0.000228268  0.081740683 -0.029889168
     4.368990729  4.430201410 12.082316514    -0.000040907  0.000053817  0.082760645
  length of vectors
     9.394700795 12.293444363 13.590332478     0.112480819  0.087034210  0.082760672

VASP's OUTCAR for polymorph S1131, relaxed in r2SCAN+D3(BJ)
  FREE ENERGIE OF THE ION-ELECTRON SYSTEM (eV)
  ---------------------------------------------------
  free  energy   TOTEN  =      -508.29986806 eV
  energy  without entropy=     -508.29986806  energy(sigma->0) =     -508.29986806
 Edisp (eV)   -6.25921
  in kB      -2.01843    -2.08916    -1.98074    -0.00730     0.00440     0.00339
  external pressure =       -2.03 kB  Pullay stress =        0.00 kB
 VOLUME and BASIS-vectors are now :
 -----------------------------------------------------------------------------
  energy-cutoff  :      600.00
  volume of cell :     1384.24
      direct lattice vectors                 reciprocal lattice vectors
     9.413796978 -0.001026768 -0.001588691     0.106220115 -0.009465846 -0.035050509
     1.084746327 12.174564191 -0.000589805     0.000004157  0.082136715 -0.028452084
     4.357932778  4.183216017 12.076926917     0.000013973  0.000002766  0.082796521
  length of vectors
     9.413797168 12.222793796 13.503445416     0.112253522  0.086925031  0.082796522

VASP's OUTCAR for polymorph S1131, relaxed in r2SCAN+D4
  FREE ENERGIE OF THE ION-ELECTRON SYSTEM (eV)
  ---------------------------------------------------
  free  energy   TOTEN  =      -505.28902188 eV
  energy  without entropy=     -505.28902188  energy(sigma->0) =     -505.28902188
  Edisp (eV):   -3.17674
  in kB      -1.77769    -1.84193    -1.74413    -0.00212    -0.01255    -0.01401
  external pressure =       -1.79 kB  Pullay stress =        0.00 kB
 VOLUME and BASIS-vectors are now :
 -----------------------------------------------------------------------------
  energy-cutoff  :      600.00
  volume of cell :     1406.09
      direct lattice vectors                 reciprocal lattice vectors
     9.454708740 -0.003945013 -0.004786583     0.105745868 -0.009375553 -0.034811102
     1.085690445 12.241887863  0.000942664     0.000019757  0.081687174 -0.028300559
     4.371480565  4.207003483 12.146212217     0.000041671 -0.000010034  0.082318671
  length of vectors
     9.454710775 12.289936659 13.577156987     0.111722435  0.086450659  0.082318683

VASP's OUTCAR for AgCl, relaxed in r2SCAN+D3(BJ)
  FREE ENERGIE OF THE ION-ELECTRON SYSTEM (eV)
  ---------------------------------------------------
  free  energy   TOTEN  =       -26.89458430 eV
  energy  without entropy=      -26.89458430  energy(sigma->0) =      -26.89458430
 Edisp (eV)   -0.31720
  in kB      -4.82559    -4.82559    -4.82559    -0.00000    -0.00000     0.00000
  external pressure =       -4.83 kB  Pullay stress =        0.00 kB
 VOLUME and BASIS-vectors are now :
 -----------------------------------------------------------------------------
  energy-cutoff  :      600.00
  volume of cell :       41.71
      direct lattice vectors                 reciprocal lattice vectors
    -0.000000000  2.752521655  2.752521655    -0.181651614  0.181651614  0.181651614
     2.752521655  0.000000000  2.752521655     0.181651614 -0.181651614  0.181651614
     2.752521655  2.752521655 -0.000000000     0.181651614  0.181651614 -0.181651614
  length of vectors
     3.892653456  3.892653456  3.892653456     0.314629824  0.314629824  0.314629824

VASP's OUTCAR for AgCl, relaxed in r2SCAN+D4
  FREE ENERGIE OF THE ION-ELECTRON SYSTEM (eV)
  ---------------------------------------------------
  free  energy   TOTEN  =       -26.83035036 eV
  energy  without entropy=      -26.83035036  energy(sigma->0) =      -26.83035036
  Edisp (eV):   -0.25111
  in kB      -4.78500    -4.78500    -4.78500     0.00000    -0.00000    -0.00000
  external pressure =       -4.79 kB  Pullay stress =        0.00 kB
 VOLUME and BASIS-vectors are now :
 -----------------------------------------------------------------------------
  energy-cutoff  :      600.00
  volume of cell :       41.98
      direct lattice vectors                 reciprocal lattice vectors
    -0.000000000  2.758520321  2.758520321    -0.181256595  0.181256595  0.181256595
     2.758520321  0.000000000  2.758520321     0.181256595 -0.181256595  0.181256595
     2.758520321  2.758520321 -0.000000000     0.181256595  0.181256595 -0.181256595
  length of vectors
     3.901136849  3.901136849  3.901136849     0.313945631  0.313945631  0.313945631

VASP's OUTCAR for LiCl, relaxed in r2SCAN+D3(BJ)
  FREE ENERGIE OF THE ION-ELECTRON SYSTEM (eV)
  ---------------------------------------------------
  free  energy   TOTEN  =       -14.54370623 eV
  energy  without entropy=      -14.54370623  energy(sigma->0) =      -14.54370623
 Edisp (eV)   -0.21995
  in kB      -0.43129    -0.43129    -0.43129     0.00000     0.00000     0.00000
  external pressure =       -0.43 kB  Pullay stress =        0.00 kB
 VOLUME and BASIS-vectors are now :
 -----------------------------------------------------------------------------
  energy-cutoff  :      600.00
  volume of cell :       32.50
      direct lattice vectors                 reciprocal lattice vectors
    -0.000000000  2.532976107  2.532976107    -0.197396256  0.197396256  0.197396256
     2.532976107  0.000000000  2.532976107     0.197396256 -0.197396256  0.197396256
     2.532976107  2.532976107  0.000000000     0.197396256  0.197396256 -0.197396256
  length of vectors
     3.582169164  3.582169164  3.582169164     0.341900345  0.341900345  0.341900345

VASP's OUTCAR for LiCl, relaxed in r2SCAN+D4
  FREE ENERGIE OF THE ION-ELECTRON SYSTEM (eV)
  ---------------------------------------------------
  free  energy   TOTEN  =       -14.42363440 eV
  energy  without entropy=      -14.42363440  energy(sigma->0) =      -14.42363440
  Edisp (eV):   -0.09738
  in kB       0.04526     0.04526     0.04526     0.00000     0.00000    -0.00000
  external pressure =        0.05 kB  Pullay stress =        0.00 kB
 VOLUME and BASIS-vectors are now :
 -----------------------------------------------------------------------------
  energy-cutoff  :      600.00
  volume of cell :       33.07
      direct lattice vectors                 reciprocal lattice vectors
     0.000000000  2.547722959  2.547722959    -0.196253678  0.196253678  0.196253678
     2.547722959  0.000000000  2.547722959     0.196253678 -0.196253678  0.196253678
     2.547722959  2.547722959  0.000000000     0.196253678  0.196253678 -0.196253678
  length of vectors
     3.603024362  3.603024362  3.603024362     0.339921341  0.339921341  0.339921341

VASP's OUTCAR for NaCl, relaxed in r2SCAN+D3(BJ)
  FREE ENERGIE OF THE ION-ELECTRON SYSTEM (eV)
  ---------------------------------------------------
  free  energy   TOTEN  =       -14.00956455 eV
  energy  without entropy=      -14.00956455  energy(sigma->0) =      -14.00956455
 Edisp (eV)   -0.21573
  in kB       0.12103     0.12103     0.12103    -0.00000     0.00000     0.00000
  external pressure =        0.12 kB  Pullay stress =        0.00 kB
 VOLUME and BASIS-vectors are now :
 -----------------------------------------------------------------------------
  energy-cutoff  :      600.00
  volume of cell :       42.52
      direct lattice vectors                 reciprocal lattice vectors
     0.000000000  2.770312406  2.770312406    -0.180485060  0.180485060  0.180485060
     2.770312406  0.000000000  2.770312406     0.180485060 -0.180485060  0.180485060
     2.770312406  2.770312406 -0.000000000     0.180485060  0.180485060 -0.180485060
  length of vectors
     3.917813377  3.917813377  3.917813377     0.312609293  0.312609293  0.312609293

VASP's OUTCAR for NaCl, relaxed in r2SCAN+D4
  FREE ENERGIE OF THE ION-ELECTRON SYSTEM (eV)
  ---------------------------------------------------
  free  energy   TOTEN  =       -13.87803182 eV
  energy  without entropy=      -13.87803182  energy(sigma->0) =      -13.87803182
  Edisp (eV):   -0.08149
  in kB       0.00392     0.00392     0.00392     0.00000    -0.00000    -0.00000
  external pressure =        0.00 kB  Pullay stress =        0.00 kB
 VOLUME and BASIS-vectors are now :
 -----------------------------------------------------------------------------
  energy-cutoff  :      600.00
  volume of cell :       43.30
      direct lattice vectors                 reciprocal lattice vectors
     0.000000000  2.787206971  2.787206971    -0.179391055  0.179391055  0.179391055
     2.787206971  0.000000000  2.787206971     0.179391055 -0.179391055  0.179391055
     2.787206971  2.787206971 -0.000000000     0.179391055  0.179391055 -0.179391055
  length of vectors
     3.941705900  3.941705900  3.941705900     0.310714422  0.310714422  0.310714422

VASP's OUTCAR for K2CuCl3, relaxed in r2SCAN+D3(BJ)
  FREE ENERGIE OF THE ION-ELECTRON SYSTEM (eV)
  ---------------------------------------------------
  free  energy   TOTEN  =      -226.81109955 eV
  energy  without entropy=     -226.81109955  energy(sigma->0) =     -226.81109955
 Edisp (eV)   -2.69200
  in kB      -1.16490    -2.25721    -1.12181     0.00000     0.00000     0.00000
  external pressure =       -1.51 kB  Pullay stress =        0.00 kB
 VOLUME and BASIS-vectors are now :
 -----------------------------------------------------------------------------
  energy-cutoff  :      600.00
  volume of cell :      597.79
      direct lattice vectors                 reciprocal lattice vectors
     0.000000000 -4.061188116  0.000000000     0.000000000 -0.246233361  0.000000000
   -11.858573450  0.000000000  0.000000000    -0.084327175  0.000000000  0.000000000
     0.000000000  0.000000000-12.412530290     0.000000000  0.000000000 -0.080563751
  length of vectors
     4.061188116 11.858573450 12.412530290     0.246233361  0.084327175  0.080563751

VASP's OUTCAR for K2CuCl3, relaxed in r2SCAN+D4
  FREE ENERGIE OF THE ION-ELECTRON SYSTEM (eV)
  ---------------------------------------------------
  free  energy   TOTEN  =      -225.58809781 eV
  energy  without entropy=     -225.58809781  energy(sigma->0) =     -225.58809781
  Edisp (eV):   -1.43675
  in kB      -2.12234    -3.19611    -2.13614     0.00000     0.00000     0.00000
  external pressure =       -2.48 kB  Pullay stress =        0.00 kB
 VOLUME and BASIS-vectors are now :
 -----------------------------------------------------------------------------
  energy-cutoff  :      600.00
  volume of cell :      607.56
      direct lattice vectors                 reciprocal lattice vectors
     0.000000000 -4.085375186  0.000000000     0.000000000 -0.244775560  0.000000000
   -11.933728188  0.000000000  0.000000000    -0.083796110  0.000000000  0.000000000
     0.000000000  0.000000000-12.461794611     0.000000000  0.000000000 -0.080245264
  length of vectors
     4.085375186 11.933728188 12.461794611     0.244775560  0.083796110  0.080245264

VASP's OUTCAR for CuCl, relaxed in r2SCAN+D3(BJ)
  FREE ENERGIE OF THE ION-ELECTRON SYSTEM (eV)
  ---------------------------------------------------
  free  energy   TOTEN  =       -18.27138679 eV
  energy  without entropy=      -18.27138679  energy(sigma->0) =      -18.27138679
 Edisp (eV)   -0.28166
  in kB      -4.74225    -4.74225    -4.74225     0.00000    -0.00000    -0.00000
  external pressure =       -4.74 kB  Pullay stress =        0.00 kB
 VOLUME and BASIS-vectors are now :
 -----------------------------------------------------------------------------
  energy-cutoff  :      600.00
  volume of cell :       37.53
      direct lattice vectors                 reciprocal lattice vectors
    -0.000000000  2.657428737  2.657428737    -0.188151800  0.188151800  0.188151800
     2.657428737 -0.000000000  2.657428737     0.188151800 -0.188151800  0.188151800
     2.657428737  2.657428737 -0.000000000     0.188151800  0.188151800 -0.188151800
  length of vectors
     3.758171760  3.758171760  3.758171760     0.325888477  0.325888477  0.325888477

VASP's OUTCAR for CuCl, relaxed in r2SCAN+D4
  FREE ENERGIE OF THE ION-ELECTRON SYSTEM (eV)
  ---------------------------------------------------
  free  energy   TOTEN  =       -18.21752378 eV
  energy  without entropy=      -18.21752378  energy(sigma->0) =      -18.21752378
  Edisp (eV):   -0.22592
  in kB      -6.59060    -6.59060    -6.59060     0.00000    -0.00000     0.00000
  external pressure =       -6.59 kB  Pullay stress =        0.00 kB
 VOLUME and BASIS-vectors are now :
 -----------------------------------------------------------------------------
  energy-cutoff  :      600.00
  volume of cell :       37.83
      direct lattice vectors                 reciprocal lattice vectors
    -0.000000000  2.664465830  2.664465830    -0.187654874  0.187654874  0.187654874
     2.664465830 -0.000000000  2.664465830     0.187654874 -0.187654874  0.187654874
     2.664465830  2.664465830 -0.000000000     0.187654874  0.187654874 -0.187654874
  length of vectors
     3.768123713  3.768123713  3.768123713     0.325027776  0.325027776  0.325027776
